# Adsorption of small molecules: Lu6GeAu, polymorph F1 (part 1 of 2)

Lu6GeAu is treated as an alloy, with no charges.

## Set-up

The slabs are cut from F1-1, the ordering of polymorph F1 that stands for the most weight at 300 K, 87%. Its indices are those of the surface energies.

The adsorption energy is E = E_both − E_slab − E_molecule, which is negative where the molecule binds. It bears on how the crystal takes to air, and on its use as a sensor or a catalyst.

The face is (111), on its best cut. It is the upper side of the (111) slab, whose other side differs and isn't searched. It is in a slab of 64 atoms whose surface cell is 11.65 by 14.39 Å at 72.0°, with one molecule in it. The sites are searched in PET-MAD, an open machine-learned potential trained on r²SCAN, with the D3 dispersion correction added. In each try the molecule is turned at random, lowered at a random place until it touches, and relaxed together with 32 of the slab's atoms. Those over 4 Å under the top are held. Water is also started split, as OH and H. A molecule counts as split if its own bonds have changed. After each try the molecule is taken away and the face relaxed again. If that lies over 0.05 eV under the clean face, the molecule has also set off a change of the face, and E_slab is the changed face's energy. A try doesn't count if it gains over 6 eV, if it only swaps an H with the slab, or if the molecule or a piece of it ends over 4.5 Å from the slab.

## The search

PET-MAD returned −329.1057 eV for the clean slab, and the following for the molecules alone.

| Molecule | Energy (eV) | Bonds (Å) |
| --- | --- | --- |
| H₂O | −15.3019 | O–H 0.96, O–H 0.96 |
| CO₂ | −24.7570 | C–O 1.16, C–O 1.16 |
| CO | −16.0395 | O–C 1.13 |
| NH₃ | −20.7768 | N–H 1.01, N–H 1.01, N–H 1.01 |

### H₂O

The contacts are the shortest distance from each of the molecule's elements to the slab, and name the molecule's atom first. The height is its mean above the face's outermost atom.

| Started | Ended | Energy (eV) | E_slab (eV) | Adsorption energy (eV) | Its bonds (Å) | Closest contacts (Å) | Height (Å) | Face's largest move (Å) | Counts |
| --- | --- | --- | --- | --- | --- | --- | --- | --- | --- |
| split | split | −350.8161 | −329.1057 | −6.409 | none | H–Lu 2.06, O–Lu 2.06 | −0.16 | 0.33 | no: beyond the potential's range |
| split | split | −348.7549 | −329.1057 | −4.347 | O–H 0.97 | H–Lu 2.18, O–Lu 2.18 | 0.92 | 0.24 | yes |
| split | split | −348.5830 | −329.1057 | −4.175 | O–H 0.96 | H–Lu 2.19, O–Lu 2.30 | 0.89 | 0.16 | yes |
| split | split | −348.5147 | −329.1057 | −4.107 | O–H 0.96 | H–Lu 2.21, O–Lu 2.34 | 0.46 | 0.30 | yes |
| split | split | −348.4882 | −329.1057 | −4.081 | O–H 0.97 | H–Lu 2.20, O–Lu 2.22 | 0.08 | 0.36 | yes |
| split | split | −348.4342 | −329.1057 | −4.027 | O–H 0.96 | O–Lu 2.18, H–Lu 2.18 | 1.23 | 0.58 | yes |
| split | split | −348.4097 | −329.1057 | −4.002 | O–H 0.96 | H–Lu 2.15, O–Lu 2.30 | 0.97 | 0.33 | yes |
| split | split | −348.2321 | −329.1057 | −3.824 | O–H 0.97 | O–Lu 2.17, H–Lu 2.19 | 0.51 | 0.30 | yes |
| split | split | −348.0679 | −329.1057 | −3.660 | O–H 0.96 | H–Lu 2.04, O–Lu 2.21 | 1.18 | 0.19 | yes |
| split | split | −348.0225 | −329.1057 | −3.615 | O–H 0.96 | H–Lu 2.19, O–Lu 2.32 | 0.68 | 0.34 | yes |
| split | split | −347.9677 | −329.1057 | −3.560 | O–H 0.96 | H–Lu 2.19, O–Lu 2.20 | 0.86 | 0.32 | yes |
| split | split | −347.4845 | −329.1057 | −3.077 | O–H 0.96 | H–Lu 2.05, O–Lu 2.19 | 1.19 | 0.60 | yes |
| whole | whole | −345.5848 | −329.1057 | −1.177 | O–H 0.98, O–H 0.99 | O–Lu 2.31, H–Lu 2.63 | 1.53 | 0.13 | yes |
| whole | whole | −345.5747 | −329.1057 | −1.167 | O–H 0.97, O–H 0.98 | O–Lu 2.34, H–Lu 2.67 | 1.49 | 0.21 | yes |
| whole | whole | −345.5727 | −329.1057 | −1.165 | O–H 0.97, O–H 0.99 | O–Lu 2.30, H–Lu 2.61 | 1.73 | 0.11 | yes |
| whole | whole | −345.5632 | −329.1057 | −1.156 | O–H 0.97, O–H 0.98 | O–Lu 2.29, H–Lu 2.70 | 1.47 | 0.12 | yes |
| whole | whole | −345.5512 | −329.1057 | −1.144 | O–H 0.97, O–H 0.98 | O–Lu 2.31, H–Lu 2.80 | 1.36 | 0.17 | yes |
| whole | whole | −345.5260 | −329.1057 | −1.118 | O–H 0.98, O–H 0.98 | O–Lu 2.29, H–Lu 2.62 | 1.37 | 0.13 | yes |
| whole | whole | −345.4315 | −329.1057 | −1.024 | O–H 0.97, O–H 0.98 | O–Lu 2.33, H–Lu 2.65 | 2.28 | 0.21 | yes |
| whole | whole | −345.4172 | −329.1057 | −1.010 | O–H 0.97, O–H 0.98 | O–Lu 2.33, H–Lu 2.64 | 1.94 | 0.15 | yes |
| whole | whole | −345.4161 | −329.1057 | −1.009 | O–H 0.96, O–H 0.99 | O–Lu 2.31, H–Lu 2.66 | 2.12 | 0.18 | yes |
| whole | whole | −345.4140 | −329.1057 | −1.006 | O–H 0.97, O–H 1.00 | O–Lu 2.44, H–Lu 2.71 | 1.50 | 0.12 | yes |
| whole | whole | −345.4103 | −329.1057 | −1.003 | O–H 0.97, O–H 0.99 | O–Lu 2.53, H–Ge 2.68 | 1.77 | 0.11 | yes |
| whole | whole | −345.4067 | −329.1057 | −0.999 | O–H 0.97, O–H 0.98 | O–Lu 2.32, H–Lu 2.72 | 1.73 | 0.21 | yes |
| whole | whole | −345.3813 | −329.1057 | −0.974 | O–H 0.96, O–H 0.98 | O–Lu 2.37, H–Lu 2.67 | 2.42 | 0.14 | yes |
| whole | whole | −345.2643 | −329.1057 | −0.857 | O–H 0.97, O–H 0.97 | O–Lu 2.35, H–Lu 2.79 | 2.03 | 0.27 | yes |
| split | whole | −344.6367 | −329.1057 | −0.229 | O–H 0.99, O–H 1.03 | H–Lu 2.72, O–Lu 3.05 | 1.75 | 0.11 | yes, though still falling |
| split | split | −341.9949 | −329.1057 | 2.413 | O–H 1.03 | H–Ge 1.96, O–Lu 3.76 | 1.18 | 0.57 | yes, though still falling |

### CO₂

| Started | Ended | Energy (eV) | E_slab (eV) | Adsorption energy (eV) | Its bonds (Å) | Closest contacts (Å) | Height (Å) | Face's largest move (Å) | Counts |
| --- | --- | --- | --- | --- | --- | --- | --- | --- | --- |
| whole | whole | −357.6718 | −329.1057 | −3.809 | C–O 1.30, C–O 1.34 | O–Lu 2.14, C–Lu 2.28 | 0.04 | 0.44 | yes |
| whole | whole | −357.6311 | −329.1057 | −3.768 | C–O 1.31, C–O 1.33 | O–Lu 2.26, C–Lu 2.33 | 1.02 | 0.46 | yes |
| whole | whole | −357.5856 | −329.1057 | −3.723 | C–O 1.39, C–O 1.42 | O–Lu 2.19, C–Lu 2.41 | 0.16 | 0.70 | yes |
| whole | whole | −357.4919 | −329.1057 | −3.629 | C–O 1.27, C–O 1.33 | O–Lu 2.21, C–Lu 2.33 | 1.08 | 0.32 | yes, though still falling |
| whole | whole | −357.3475 | −329.1057 | −3.485 | C–O 1.31, C–O 1.32 | O–Lu 2.27, C–Lu 2.31 | 0.66 | 0.35 | yes |
| whole | whole | −357.1088 | −329.1057 | −3.246 | C–O 1.27, C–O 1.27 | O–Lu 2.17, C–Lu 2.34 | 1.64 | 0.28 | yes |
| whole | whole | −356.9760 | −329.1057 | −3.113 | C–O 1.29, C–O 1.36 | O–Lu 2.21, C–Lu 2.26 | 1.11 | 0.38 | yes |
| whole | whole | −356.9085 | −329.1057 | −3.046 | C–O 1.27, C–O 1.27 | O–Lu 2.20, C–Lu 2.32 | 1.76 | 0.45 | yes |
| whole | whole | −356.9034 | −329.1057 | −3.041 | C–O 1.33, C–O 1.34 | O–Lu 2.16, C–Lu 2.42 | 1.07 | 0.53 | yes |
| whole | whole | −356.4108 | −329.1057 | −2.548 | C–O 1.28, C–O 1.28 | O–Lu 2.16, C–Au 2.22 | 1.35 | 0.50 | yes |
| whole | whole | −356.0371 | −329.1057 | −2.174 | C–O 1.27, C–O 1.33 | O–Lu 2.12, C–Lu 2.39 | 1.16 | 0.59 | yes, though still falling |
| whole | whole | −354.5244 | −329.1057 | −0.662 | C–O 1.15, C–O 1.18 | O–Lu 2.40, C–Lu 3.19 | 2.30 | 0.07 | yes, though still falling |
| whole | whole | −354.3999 | −329.1057 | −0.537 | C–O 1.15, C–O 1.17 | O–Lu 2.44, C–Lu 3.28 | 2.82 | 0.13 | yes |
| whole | whole | −354.3364 | −329.1057 | −0.474 | C–O 1.15, C–O 1.17 | O–Lu 2.44, C–Lu 3.41 | 3.02 | 0.10 | yes |

### CO

| Started | Ended | Energy (eV) | E_slab (eV) | Adsorption energy (eV) | Its bonds (Å) | Closest contacts (Å) | Height (Å) | Face's largest move (Å) | Counts |
| --- | --- | --- | --- | --- | --- | --- | --- | --- | --- |
| whole | whole | −349.3605 | −329.1057 | −4.215 | O–C 1.48 | O–Lu 2.16, C–Lu 2.30 | −0.12 | 0.35 | yes |
| whole | whole | −349.0064 | −329.1057 | −3.861 | O–C 1.48 | O–Lu 2.17, C–Lu 2.17 | 0.10 | 0.57 | yes |
| whole | whole | −348.7904 | −329.1057 | −3.645 | O–C 1.53 | O–Lu 2.08, C–Lu 2.27 | −0.21 | 0.98 | yes |
| whole | whole | −348.7697 | −329.1057 | −3.625 | O–C 1.55 | O–Lu 2.17, C–Lu 2.21 | −0.59 | 0.73 | yes |
| whole | whole | −348.7622 | −329.1057 | −3.617 | O–C 1.36 | C–Lu 2.07, O–Lu 2.09 | −0.55 | 0.37 | yes |
| whole | whole | −348.7326 | −329.1057 | −3.587 | O–C 1.47 | C–Lu 2.16, O–Lu 2.20 | 0.55 | 0.65 | yes |
| whole | whole | −348.5778 | −329.1057 | −3.433 | O–C 1.38 | C–Lu 2.11, O–Lu 2.12 | 0.06 | 0.32 | yes |
| whole | whole | −348.2940 | −329.1057 | −3.149 | O–C 1.43 | O–Lu 2.17, C–Lu 2.20 | −0.19 | 0.91 | yes |
| whole | whole | −348.1863 | −329.1057 | −3.041 | O–C 1.42 | O–Lu 2.09, C–Lu 2.20 | −0.10 | 0.72 | yes |
| whole | whole | −348.1577 | −329.1057 | −3.013 | O–C 1.36 | C–Lu 2.12, O–Lu 2.21 | 0.75 | 0.52 | yes |
| whole | whole | −348.1187 | −329.1057 | −2.974 | O–C 1.44 | O–Lu 2.09, C–Lu 2.27 | −0.44 | 0.29 | yes |
| whole | whole | −348.1133 | −329.1057 | −2.968 | O–C 1.37 | C–Lu 2.10, O–Lu 2.16 | 0.91 | 0.36 | yes |
| whole | whole | −347.7624 | −329.1057 | −2.617 | O–C 1.36 | O–Lu 2.08, C–Lu 2.16 | 0.07 | 0.79 | yes |
| whole | whole | −346.8705 | −329.1057 | −1.725 | O–C 1.28 | O–Lu 2.21, C–Lu 2.21 | 0.96 | 0.62 | yes |

### NH₃

| Started | Ended | Energy (eV) | E_slab (eV) | Adsorption energy (eV) | Its bonds (Å) | Closest contacts (Å) | Height (Å) | Face's largest move (Å) | Counts |
| --- | --- | --- | --- | --- | --- | --- | --- | --- | --- |
| whole | whole | −351.1678 | −329.1057 | −1.285 | N–H 1.01, N–H 1.02, N–H 1.02 | N–Lu 2.39, H–Lu 2.79 | 2.00 | 0.09 | yes |
| whole | whole | −351.1624 | −329.1057 | −1.280 | N–H 1.01, N–H 1.01, N–H 1.02 | N–Lu 2.41, H–Lu 2.81 | 2.04 | 0.13 | yes |
| whole | whole | −351.1600 | −329.1057 | −1.278 | N–H 1.02, N–H 1.02, N–H 1.02 | N–Lu 2.40, H–Lu 2.81 | 2.10 | 0.09 | yes |
| whole | whole | −351.1515 | −329.1057 | −1.269 | N–H 1.01, N–H 1.02, N–H 1.02 | N–Lu 2.41, H–Lu 2.81 | 2.09 | 0.12 | yes |
| whole | whole | −351.1506 | −329.1057 | −1.268 | N–H 1.01, N–H 1.02, N–H 1.02 | N–Lu 2.41, H–Lu 2.78 | 2.17 | 0.12 | yes |
| whole | whole | −351.1351 | −329.1057 | −1.253 | N–H 1.01, N–H 1.02, N–H 1.02 | N–Lu 2.42, H–Lu 2.82 | 2.09 | 0.21 | yes |
| whole | whole | −351.1313 | −329.1057 | −1.249 | N–H 1.01, N–H 1.02, N–H 1.02 | N–Lu 2.42, H–Lu 2.83 | 2.13 | 0.20 | yes |
| whole | whole | −351.1249 | −329.1057 | −1.242 | N–H 1.01, N–H 1.02, N–H 1.02 | N–Lu 2.46, H–Lu 2.93 | 2.37 | 0.14 | yes |
| whole | whole | −351.1169 | −329.1057 | −1.234 | N–H 1.01, N–H 1.02, N–H 1.02 | N–Lu 2.44, H–Lu 2.93 | 2.69 | 0.21 | yes |
| whole | whole | −351.1133 | −329.1057 | −1.231 | N–H 1.01, N–H 1.01, N–H 1.02 | N–Lu 2.42, H–Lu 2.88 | 2.65 | 0.15 | yes |
| whole | whole | −351.1089 | −329.1057 | −1.226 | N–H 1.01, N–H 1.02, N–H 1.02 | N–Lu 2.40, H–Lu 2.84 | 2.10 | 0.07 | yes |
| whole | whole | −351.1042 | −329.1057 | −1.222 | N–H 1.01, N–H 1.01, N–H 1.02 | N–Lu 2.46, H–Lu 2.97 | 2.51 | 0.14 | yes |
| whole | whole | −350.9977 | −329.1057 | −1.115 | N–H 1.01, N–H 1.02, N–H 1.02 | N–Lu 2.45, H–Lu 2.89 | 2.25 | 0.28 | yes |
| whole | whole | −350.9865 | −329.1057 | −1.104 | N–H 1.01, N–H 1.02, N–H 1.02 | N–Lu 2.42, H–Lu 2.84 | 2.07 | 0.25 | yes |

For the most strongly bound try, H₂O, split, E = −348.7549 − (−329.1057) − (−15.3019) = −4.347 eV. The whole search took 6 minutes on a machine with 60 CPU cores.

## The check in DFT

These lowest tries are run as they are in r²SCAN+rVV10, with a dipole correction, a 600 eV cutoff and a 4×3×1 mesh. Forces remain, since DFT relaxes nothing here and the held atoms never moved. For the clean slab VASP printed:

```
       N       E                     dE             d eps       ncg     rms          rms(c)
DAV:   1    -0.230917584330E+04   -0.23092E+04   -0.43508E+01 16275   0.675E+01    0.126E+01
DAV:   2    -0.269495316007E+04   -0.38578E+03   -0.49857E+02 18075   0.230E+02    0.179E+02
DAV:   3    -0.244378499078E+04    0.25117E+03   -0.82927E+02 19080   0.569E+01    0.364E+01
DAV:   4    -0.229116637424E+04    0.15262E+03   -0.16915E+02 17460   0.633E+01    0.117E+01
DAV:   5    -0.229669860599E+04   -0.55322E+01   -0.78218E+01 15360   0.338E+01    0.938E+00
DAV:   6    -0.229726683643E+04   -0.56823E+00   -0.24181E+01 17355   0.155E+01    0.819E+00
DAV:   7    -0.229848471440E+04   -0.12179E+01   -0.91466E+00 14700   0.149E+01    0.847E+00
DAV:   8    -0.229892951740E+04   -0.44480E+00   -0.29310E+00 15000   0.118E+01    0.804E+00
DAV:   9    -0.229932162501E+04   -0.39211E+00   -0.16555E+00 15375   0.881E+00    0.709E+00
DAV:  10    -0.229994149474E+04   -0.61987E+00   -0.19417E+00 16815   0.963E+00    0.631E+00
DAV:  11    -0.229984948561E+04    0.92009E-01   -0.11486E+00 14760   0.735E+00    0.595E+00
DAV:  12    -0.229961267008E+04    0.23682E+00   -0.10030E+00 16155   0.507E+00    0.558E+00
DAV:  13    -0.229949366721E+04    0.11900E+00   -0.76423E-01 17655   0.229E+00    0.534E+00
DAV:  14    -0.229935518586E+04    0.13848E+00   -0.20823E-01 18105   0.152E+00    0.512E+00
DAV:  15    -0.229908293434E+04    0.27225E+00   -0.93330E-02 15165   0.200E+00    0.471E+00
DAV:  16    -0.229871701098E+04    0.36592E+00   -0.20323E-01 17910   0.169E+00    0.414E+00
DAV:  17    -0.229864711877E+04    0.69892E-01   -0.63838E-02 16950   0.112E+00    0.402E+00
DAV:  18    -0.229862678745E+04    0.20331E-01   -0.23041E-02 16305   0.767E-01    0.396E+00
DAV:  19    -0.229856868417E+04    0.58103E-01   -0.12048E-02 13530   0.630E-01    0.384E+00
DAV:  20    -0.229828920785E+04    0.27948E+00   -0.99773E-02 15675   0.151E+00    0.335E+00
DAV:  21    -0.229805109980E+04    0.23811E+00   -0.12425E-01 15870   0.151E+00    0.285E+00
DAV:  22    -0.229794598147E+04    0.10512E+00   -0.59174E-02 15675   0.971E-01    0.251E+00
DAV:  23    -0.229779070341E+04    0.15528E+00   -0.92103E-02 14580   0.120E+00    0.206E+00
DAV:  24    -0.229755657928E+04    0.23412E+00   -0.44669E-01 14775   0.282E+00    0.104E+00
DAV:  25    -0.229755644538E+04    0.13390E-03   -0.14824E-01 19860   0.930E-01    0.749E-01
DAV:  26    -0.229756465553E+04   -0.82102E-02   -0.29121E-02 13665   0.548E-01    0.781E-01
DAV:  27    -0.229755720875E+04    0.74468E-02   -0.88971E-03 12600   0.639E-01    0.710E-01
DAV:  28    -0.229755121795E+04    0.59908E-02   -0.60692E-03 13140   0.376E-01    0.640E-01
DAV:  29    -0.229753102768E+04    0.20190E-01   -0.29087E-02 13560   0.173E+00    0.386E-01
DAV:  30    -0.229752359757E+04    0.74301E-02   -0.26344E-02 13560   0.209E+00    0.196E-01
DAV:  31    -0.229752327552E+04    0.32205E-03   -0.13791E-02 15330   0.161E+00    0.161E-01
DAV:  32    -0.229752498651E+04   -0.17110E-02   -0.17611E-02 14250   0.204E-01    0.155E-01
DAV:  33    -0.229752516597E+04   -0.17945E-03   -0.19607E-03 12480   0.233E-01    0.193E-01
DAV:  34    -0.229752501789E+04    0.14808E-03   -0.20148E-03 11475   0.100E+00    0.199E-01
DAV:  35    -0.229752490861E+04    0.10927E-03   -0.73597E-04 12015   0.479E-01    0.183E-01
DAV:  36    -0.229752494269E+04   -0.34078E-04   -0.84155E-04 13080   0.394E-01    0.180E-01
DAV:  37    -0.229752510985E+04   -0.16716E-03   -0.41126E-03 12990   0.137E+00    0.196E-01
DAV:  38    -0.229752629127E+04   -0.11814E-02   -0.21409E-03 13620   0.918E-01    0.266E-01
DAV:  39    -0.229752701331E+04   -0.72205E-03   -0.26354E-03 15465   0.308E-01    0.320E-01
DAV:  40    -0.229752689800E+04    0.11532E-03   -0.98928E-04 10365   0.189E-01    0.306E-01
DAV:  41    -0.229752692683E+04   -0.28832E-04   -0.13018E-03 10890   0.701E-02    0.309E-01
DAV:  42    -0.229752692849E+04   -0.16640E-05   -0.24618E-04  8385   0.343E-02
   1 F= -.22975269E+04 E0= -.22973398E+04  d E =-.374332E+00

  FREE ENERGIE OF THE ION-ELECTRON SYSTEM (eV)
  ---------------------------------------------------
  free  energy   TOTEN  =     -2297.52692849 eV

  energy  without entropy=    -2297.15259629  energy(sigma->0) =    -2297.33976239

 dipolmoment           0.000000      0.000000     -0.088813 electrons x Angstroem
```

With H₂O, split:

```
       N       E                     dE             d eps       ncg     rms          rms(c)
DAV:   1    -0.232332651946E+04   -0.23233E+04   -0.32764E+01 18180   0.545E+01    0.111E+01
DAV:   2    -0.256259194704E+04   -0.23927E+03   -0.19372E+02 17955   0.193E+02    0.619E+01
DAV:   3    -0.231593377370E+04    0.24666E+03   -0.10267E+02 17820   0.827E+01    0.104E+01
DAV:   4    -0.231622181395E+04   -0.28804E+00   -0.47081E+01 16770   0.220E+01    0.792E+00
DAV:   5    -0.231720362910E+04   -0.98182E+00   -0.11664E+01 16785   0.103E+01    0.746E+00
DAV:   6    -0.231719412380E+04    0.95053E-02   -0.34068E+00 16140   0.674E+00    0.711E+00
DAV:   7    -0.231728783370E+04   -0.93710E-01   -0.11773E+00 15240   0.749E+00    0.670E+00
DAV:   8    -0.231711529887E+04    0.17253E+00   -0.32182E-01 14880   0.927E+00    0.521E+00
DAV:   9    -0.231694205518E+04    0.17324E+00   -0.16001E+00 17640   0.115E+01    0.367E+00
DAV:  10    -0.231706501161E+04   -0.12296E+00   -0.11238E+00 16605   0.642E+00    0.338E+00
DAV:  11    -0.231703243410E+04    0.32578E-01   -0.35316E-01 15300   0.579E+00    0.256E+00
DAV:  12    -0.231702406793E+04    0.83662E-02   -0.30982E-01 18015   0.334E+00    0.190E+00
DAV:  13    -0.231702550993E+04   -0.14420E-02   -0.28165E-01 19080   0.212E+00    0.125E+00
DAV:  14    -0.231702611864E+04   -0.60870E-03   -0.67247E-02 15705   0.188E+00    0.926E-01
DAV:  15    -0.231702732695E+04   -0.12083E-02   -0.37360E-02 15630   0.125E+00    0.714E-01
DAV:  16    -0.231702632730E+04    0.99965E-03   -0.17802E-02 14775   0.157E+00    0.494E-01
DAV:  17    -0.231702845706E+04   -0.21298E-02   -0.27189E-02 16890   0.106E+00    0.350E-01
DAV:  18    -0.231702796950E+04    0.48756E-03   -0.16653E-02 16950   0.844E-01    0.237E-01
DAV:  19    -0.231702838438E+04   -0.41488E-03   -0.94076E-03 17670   0.451E-01    0.184E-01
DAV:  20    -0.231702923832E+04   -0.85394E-03   -0.56846E-03 13035   0.473E-01    0.137E-01
DAV:  21    -0.231702956793E+04   -0.32961E-03   -0.19726E-03 11400   0.249E-01    0.120E-01
DAV:  22    -0.231702948463E+04    0.83297E-04   -0.10031E-03 11550   0.190E-01    0.934E-02
DAV:  23    -0.231702947916E+04    0.54730E-05   -0.11568E-03 15015   0.210E-01    0.640E-02
DAV:  24    -0.231702974886E+04   -0.26970E-03   -0.68683E-04 10770   0.153E-01    0.366E-02
DAV:  25    -0.231702981214E+04   -0.63285E-04   -0.29848E-04  9915   0.844E-02
   1 F= -.23170298E+04 E0= -.23168554E+04  d E =-.348829E+00

  FREE ENERGIE OF THE ION-ELECTRON SYSTEM (eV)
  ---------------------------------------------------
  free  energy   TOTEN  =     -2317.02981214 eV

  energy  without entropy=    -2316.68098354  energy(sigma->0) =    -2316.85539784

 dipolmoment           0.000000      0.000000     -0.176214 electrons x Angstroem

 POSITION                                       TOTAL-FORCE (eV/Angst)
 -----------------------------------------------------------------------------------
     11.47557      2.35588     18.09104         0.025057      0.108970      0.112091
      7.91513      0.55266     17.34005         0.020273      0.017375      0.082901
     11.60881      1.49165     17.68005        -0.045756     -0.121277     -0.025990
     13.57249     11.24743      8.01568        -0.056928      0.054985     -0.259509
      6.44994     13.58142     10.57401         0.150363      0.011885     -0.133221
      4.22897      8.61611     11.42735        -0.035550      0.085535     -0.160046
     11.15883     12.08661     11.45550         0.158612     -0.076639     -0.311939
      8.94038      8.93154     13.17550         0.205273      0.057078      0.027065
     13.90380     11.28597     15.98904        -0.073765     -0.032749      0.055174
     11.37329      6.26409     16.50410        -0.066470     -0.137426      0.091503
      6.69951      9.51118     16.53476        -0.156878      0.140227      0.262445
     12.51086      8.61724      8.17027         0.112751     -0.016701     -0.240461
      9.08457      8.47642      7.99284         0.102096     -0.052312     -0.260416
      2.11623      1.48302      8.25157        -0.015764      0.074712     -0.069279
      6.60704      2.49757      8.34558         0.132761      0.129934     -0.187225
     10.35493      2.75363      8.57427         0.249038      0.076735     -0.260660
     13.11010      4.88901      8.65037        -0.035366     -0.170251     -0.171183
      4.20333      9.49335      8.69251         0.130003     -0.060630      0.019263
      7.18523     11.42401      8.73178         0.074411      0.155909     -0.063981
     15.76743     12.84965      8.69992        -0.091992      0.034224     -0.143419
     10.76540     11.54378      8.62902        -0.043710     -0.011895     -0.016170
      8.09226      5.40600      9.50733        -0.198270     -0.005675     -0.100166
      4.62474      6.07711      9.63405        -0.007947     -0.124721     -0.217384
      8.37202      0.13516      9.91244         0.127008      0.008280      0.130196
      4.82278      0.48141     10.25248        -0.064310     -0.012555     -0.065689
      7.01559      8.47995     10.65228         0.087189      0.113571      0.052275
     13.51942     10.57557     10.75869        -0.097442     -0.177028      0.368241
     10.56135      8.87996     10.83610        -0.280234      0.050086     -0.097374
     13.42668      7.19706     10.99089        -0.077504      0.245207      0.035583
      2.50769      3.01393     11.29278        -0.215710      0.052431      0.387442
     11.20571      1.15263     11.35455         0.103833     -0.319182      0.015288
     10.95704      4.51644     11.42699        -0.019981      0.180326      0.128322
      5.97219      3.48629     11.68308        -0.077636     -0.062056     -0.342361
      8.38752     11.40085     11.72994         0.063026     -0.265713      0.258777
      4.91957     11.44238     11.74390         0.080845      0.031428     -0.079326
      8.14861      6.13613     12.97542        -0.213710     -0.207329      0.111805
      4.66800      6.27008     12.99348        -0.028713      0.024352      0.127728
     13.65728     12.78355     13.38791         0.069835      0.017552     -0.037170
      2.57049      0.24122     13.33774        -0.073083     -0.167638      0.254128
      6.03104      0.36224     13.43264        -0.023904      0.175227      0.256073
      8.85493      2.52844     13.65424        -0.118184      0.111790     -0.054845
     11.41183      7.11620     13.74129         0.107904     -0.035188     -0.016913
     14.36454      9.20400     13.80987         0.043250     -0.203528      0.000690
     11.25149     10.47611     13.81934         0.146790      0.031585     -0.025673
      6.17639      9.09736     13.78411        -0.097061      0.133203      0.043888
      3.83985      3.15588     14.50921        -0.066901     -0.022991     -0.079567
     11.94800      3.64979     14.61864         0.123981      0.004745     -0.022093
      8.34857     11.44484     15.28250        -0.056004     -0.163336      0.055141
      4.96008     11.82853     15.15345         0.041064      0.131313     -0.178148
      2.47392      6.20230     15.71088         0.137876      0.087173      0.045774
      9.09828      8.18958     15.93720         0.179366      0.078711     -0.202866
      6.10168      6.54560     15.92847        -0.049911      0.029122      0.166610
      9.10039      4.78534     15.97594        -0.081758      0.057876      0.117909
      9.92123      0.77711     16.48007        -0.286618     -0.000787     -0.211474
     11.44421     12.54894     16.32514        -0.037026      0.262676      0.252137
      6.72532      2.16231     16.39511         0.217595     -0.146349      0.025445
      1.77258      1.14489     16.51653         0.130008      0.109942      0.114763
      4.02329      9.11374     16.78434        -0.007146     -0.310314      0.103216
     12.33958      8.90607     16.54230        -0.031836      0.084946      0.312400
      6.42237      7.58375      8.07903         0.010063      0.040280      0.159553
      4.09268      3.33343      9.10229         0.112938     -0.019349     -0.007924
     10.79879      6.45955      9.30090         0.048005     -0.045104      0.043038
      8.62698      2.85712     10.80870        -0.184269     -0.150653     -0.183526
      1.99296      5.24559     13.02330        -0.002615     -0.067957     -0.034887
     11.54156      0.81063     14.15325        -0.029723      0.145035      0.176754
      6.51116      4.15702     14.45369        -0.061152      0.177462      0.011711
      4.47101      0.51162     15.76899        -0.080389     -0.144554     -0.144440
 -----------------------------------------------------------------------------------
    total drift:                                0.053782     -0.001637     -0.067116
```

For H₂O alone:

```
  FREE ENERGIE OF THE ION-ELECTRON SYSTEM (eV)
  ---------------------------------------------------
  free  energy   TOTEN  =       -15.06444121 eV

  energy  without entropy=      -15.06444121  energy(sigma->0) =      -15.06444121
```

So E = −2316.8554 − (−2297.3398) − (−15.0644) = −4.451 eV, against PET-MAD's −4.347. The largest force on the molecule's atoms is 0.16 eV/Å.

With CO:

```
       N       E                     dE             d eps       ncg     rms          rms(c)
DAV:   1    -0.231881224551E+04   -0.23188E+04   -0.25247E+01 14640   0.289E+01    0.919E+00
DAV:   2    -0.236902567697E+04   -0.50213E+02   -0.71534E+01 17355   0.146E+02    0.222E+01
DAV:   3    -0.231607376204E+04    0.52952E+02   -0.61029E+01 17400   0.346E+01    0.634E+00
DAV:   4    -0.231788429043E+04   -0.18105E+01   -0.92230E+00 16545   0.229E+01    0.488E+00
DAV:   5    -0.231787399582E+04    0.10295E-01   -0.32862E+00 15585   0.164E+01    0.317E+00
DAV:   6    -0.231791329716E+04   -0.39301E-01   -0.13631E+00 15330   0.148E+01    0.134E+00
DAV:   7    -0.231790037195E+04    0.12925E-01   -0.66309E-01 14850   0.100E+01    0.840E-01
DAV:   8    -0.231796365461E+04   -0.63283E-01   -0.68008E-01 15705   0.384E+00    0.840E-01
DAV:   9    -0.231799983668E+04   -0.36182E-01   -0.42733E-01 16170   0.242E+00    0.629E-01
DAV:  10    -0.231801968337E+04   -0.19847E-01   -0.18993E-01 16350   0.172E+00    0.439E-01
DAV:  11    -0.231802864969E+04   -0.89663E-02   -0.74567E-02 16245   0.136E+00    0.381E-01
DAV:  12    -0.231803173855E+04   -0.30889E-02   -0.30825E-02 15360   0.906E-01    0.224E-01
DAV:  13    -0.231803391351E+04   -0.21750E-02   -0.13711E-02 14115   0.840E-01    0.119E-01
DAV:  14    -0.231803550511E+04   -0.15916E-02   -0.17125E-02 15090   0.521E-01    0.117E-01
DAV:  15    -0.231803659059E+04   -0.10855E-02   -0.11214E-02 12630   0.369E-01    0.820E-02
DAV:  16    -0.231803758656E+04   -0.99597E-03   -0.82563E-03 14100   0.187E-01    0.711E-02
DAV:  17    -0.231803783163E+04   -0.24507E-03   -0.14360E-03 11790   0.890E-02    0.784E-02
DAV:  18    -0.231803785172E+04   -0.20091E-04   -0.41876E-04 10470   0.498E-02
   1 F= -.23180379E+04 E0= -.23178613E+04  d E =-.353004E+00
```
